# Optical properties: K3RbV8Ag3AuO24, polymorph S731

The nominal charges in K3RbV8Ag3AuO24 are K +1, Rb +1, V +5, Ag +1, Au +1 and O -2.

Optical properties of K3RbV8Ag3AuO24 in polymorph S731
Structure: S731 (P1), 40 atoms
Method: independent electrons in r²SCAN+rVV10, shifted by 1.10 eV to HSE06's gap
Left out: excitons, local fields (not in the ±; a field response has them), transitions that need a phonon, spin–orbit coupling in the spectrum, bands over 23 eV up


VASP, static dielectric tensor before the shift
     E(ev)        X           Y           Z          XY          YZ          ZX
    0.000000    4.693476    4.329154    4.939137   -0.570001    0.062892   -0.103238

VASP, HSE06's levels at the band edges (eV)
 k-point     7 :       0.0000    0.5000    0.5000
  band No.  band energies     occupation
    179       1.3479      2.00000
    180       1.7767      2.00000
    181       4.6881      0.00000
    182       4.8786      0.00000
 k-point     1 :       0.0000    0.0000    0.0000
  band No.  band energies     occupation
    179       1.3974      2.00000
    180       1.7305      2.00000
    181       4.6697      0.00000
    182       4.8736      0.00000

Direct transitions in r²SCAN+rVV10, with oscillator strengths f along x, y, z
lowest: 1.811 eV at (0, -0.333, 0.333), (Ag d 56%, O p 26% and V d 10%) → (V d 78% and O p 15%), f = 0.0007, 0.0084, 0.0561

First and highest prominent peaks of the mean ε₂ below 13 eV
6.26 eV: 4.85, O p → V d 40% and Ag d → V d 19%
9.04 eV: 4.58, O p → V d 41% and O p → O p 15%

Colour of daylight after 10 µm (CIELAB)
after the shift: L* 100, a* -3, b* 6
with no shift: L* 29, a* 50, b* 50

Values (± is the change between k-meshes, and at least the last digit)
Gap in r²SCAN+rVV10 (eV): 1.79
Gap in HSE06 (eV): 2.89 ± 0.01
Least direct gap after the shift (eV): 2.91 ± 0.01
Gap in HSE06 with r²SCAN's spin–orbit change (eV): 2.86 ± 0.01
Mean electronic permittivity after the shift: 4.07 ± 0.01
Most that the missing bands could add to it, by the sum rule: 0.86
Mean permittivity with no shift: 4.65
Mean index at 589 nm: 2.110 ± 0.001
Birefringence at 589 nm without local fields: 0.292 ± 0.001
Abbe number: 13 ± 1
Energy at which absorption first reaches 1 per µm (eV): 2.91 ± 0.01
Absorption 0.5 eV above the least direct gap (1/µm): 4.8 ± 0.8
Exciton's radius in the hydrogen model (Å): 0.6 (under the model's least radius, 8; binding: no value)
Ideal solar efficiency of a 500 nm film (%): 3.9 ± 0.3
Solar limit of a perfect absorber with the same gap (%): 5.9 ± 0.1



Wall time and hardware
Rough PBE steps, only to start the orbitals (for the spectrum), in VASP at 600 eV, 40 atoms of S731 (P1), 10 k-points, 225 bands: 137 s on 60 CPU cores (AMD EPYC)
r²SCAN+rVV10, self-consistent (for the spectrum), in VASP at 600 eV, 40 atoms of S731 (P1), 10 k-points, 225 bands: 341 s on 60 CPU cores (AMD EPYC)
r²SCAN+rVV10, dielectric function at the held density (for the spectrum), in VASP at 600 eV, 40 atoms of S731 (P1), 8 k-points, 360 bands: 238 s on 60 CPU cores (AMD EPYC)
r²SCAN+rVV10, dielectric function at the held density (for the spectrum), in VASP at 600 eV, 40 atoms of S731 (P1), 14 k-points, 360 bands: 360 s on 60 CPU cores (AMD EPYC)
r²SCAN+rVV10, dipoles at single k-points at the held density (for the spectrum), in VASP at 600 eV, 40 atoms of S731 (P1), 2 k-points, 240 bands: 103 s on 60 CPU cores (AMD EPYC)
Rough PBE steps, only to start the orbitals (for HSE06's gap), in VASP at 500 eV, 40 atoms of S731 (P1), 8 k-points, 225 bands: 164 s on 60 CPU cores (Intel(R) Xeon(R) Processor)
r²SCAN, self-consistent (for HSE06's gap), in VASP at 500 eV, 40 atoms of S731 (P1), 8 k-points, 225 bands: 349 s on 60 CPU cores (Intel(R) Xeon(R) Processor)
r²SCAN, continued with the band edges' points (for HSE06's gap), in VASP at 500 eV, 40 atoms of S731 (P1), 9 k-points, 216 bands: 188 s on 60 CPU cores (Intel(R) Xeon(R) Processor)
HSE06, self-consistent from converged r²SCAN orbitals (for HSE06's gap), in VASP at 500 eV, 40 atoms of S731 (P1), 9 k-points, 220 bands: 2200 s on 60 CPU cores (Intel(R) Xeon(R) Processor)
Rough PBE steps, only to start the orbitals (for the error bar of HSE06's gap), in VASP at 500 eV, 40 atoms of S731 (P1), 4 k-points, 225 bands: 55 s on 60 CPU cores (Intel(R) Xeon(R) Processor)
r²SCAN, self-consistent (for the error bar of HSE06's gap), in VASP at 500 eV, 40 atoms of S731 (P1), 4 k-points, 225 bands: 121 s on 60 CPU cores (Intel(R) Xeon(R) Processor)
r²SCAN, continued with the band edges' points (for the error bar of HSE06's gap), in VASP at 500 eV, 40 atoms of S731 (P1), 5 k-points, 216 bands: 76 s on 60 CPU cores (Intel(R) Xeon(R) Processor)
HSE06, self-consistent from converged r²SCAN orbitals (for the error bar of HSE06's gap), in VASP at 500 eV, 40 atoms of S731 (P1), 5 k-points, 216 bands: 564 s on 60 CPU cores (Intel(R) Xeon(R) Processor)
Rough PBE steps, only to start the orbitals (for the spin–orbit change), in VASP at 500 eV, 40 atoms of S731 (P1), 8 k-points, 225 bands: 237 s on 60 CPU cores (Intel(R) Xeon(R) Processor)
r²SCAN, self-consistent (for the spin–orbit change), in VASP at 500 eV, 40 atoms of S731 (P1), 8 k-points, 225 bands: 301 s on 60 CPU cores (Intel(R) Xeon(R) Processor)
r²SCAN, continued with the band edges' points (for the spin–orbit change), in VASP at 500 eV, 40 atoms of S731 (P1), 9 k-points, 216 bands: 308 s on 60 CPU cores (Intel(R) Xeon(R) Processor)
Rough PBE steps, only to start the orbitals of spinors (for the spin–orbit change), in VASP at 500 eV, 40 atoms of S731 (P1), 8 k-points, 435 bands: 618 s on 60 CPU cores (Intel(R) Xeon(R) Processor)
r²SCAN with spin–orbit coupling, self-consistent (for the spin–orbit change), in VASP at 500 eV, 40 atoms of S731 (P1), 8 k-points, 435 bands: 816 s on 60 CPU cores (Intel(R) Xeon(R) Processor)
r²SCAN with spin–orbit coupling, continued with the band edges' points (for the spin–orbit change), in VASP at 500 eV, 40 atoms of S731 (P1), 9 k-points, 435 bands: 723 s on 60 CPU cores (Intel(R) Xeon(R) Processor)

Further known sources of error: the limited number of empty bands.
